# A pull to the peak of the stress for S1: CaNi5Sn3

Its self-consistent runs, the preliminary ones and those for corrections included. Energies and band edges depend on the cutoff and k-points, and different programs and functionals share no zero
| Program | Functional | Cutoff (eV) | Cell | Å³/atom | k-points | Energy (eV) | Pressure (GPa) | Largest force (eV/Å) |
| --- | --- | --- | --- | --- | --- | --- | --- | --- |
| Our DFT code | r2scan+rvv10 | 500 | Ca2Ni10Sn6 | 16.221 | 25 | −98310.60580 | 0.002 | 0.0032 |
| Our DFT code | r2scan+rvv10 | 500 | Ca2Ni10Sn6 | 16.221 | 49 | −98310.61241 | 0.008 | 0.0157 |
| Our DFT code | r2scan+rvv10 | 500 | Ca2Ni10Sn6 | 16.291 | 54 | −98310.60079 | −0.491 | 0.0011 |
| Our DFT code | r2scan+rvv10 | 500 | Ca2Ni10Sn6 | 16.472 | 54 | −98310.57987 | −1.742 | 0.0007 |
| Our DFT code | r2scan+rvv10 | 500 | Ca2Ni10Sn6 | 16.436 | 54 | −98310.58727 | −1.504 | 0.0008 |
| Our DFT code | r2scan+rvv10 | 500 | Ca2Ni10Sn6 | 16.291 | 54 | −98310.60108 | −0.489 | 0.0004 |
| Our DFT code | r2scan+rvv10 | 500 | Ca2Ni10Sn6 | 16.493 | 54 | −98310.41275 | −1.686 | 0.0017 |
| Our DFT code | r2scan+rvv10 | 500 | Ca2Ni10Sn6 | 16.502 | 54 | −98310.41519 | −1.754 | 0.0015 |
| Our DFT code | r2scan+rvv10 | 500 | Ca2Ni10Sn6 | 16.761 | 54 | −98309.90520 | −2.869 | 0.0030 |
| Our DFT code | r2scan+rvv10 | 500 | Ca2Ni10Sn6 | 16.780 | 54 | −98309.90588 | −2.989 | 0.0037 |
| Our DFT code | r2scan+rvv10 | 500 | Ca2Ni10Sn6 | 17.035 | 54 | −98309.19468 | −3.664 | 0.0079 |
| Our DFT code | r2scan+rvv10 | 500 | Ca2Ni10Sn6 | 17.047 | 54 | −98309.19473 | −3.744 | 0.0067 |
| Our DFT code | r2scan+rvv10 | 500 | Ca2Ni10Sn6 | 17.293 | 54 | −98308.41048 | −4.026 | 0.0047 |
| Our DFT code | r2scan+rvv10 | 500 | Ca2Ni10Sn6 | 17.262 | 54 | −98308.41098 | −3.852 | 0.0053 |
| Our DFT code | r2scan+rvv10 | 500 | Ca2Ni10Sn6 | 17.455 | 54 | −98307.72166 | −3.360 | 0.0072 |
| Our DFT code | r2scan+rvv10 | 500 | Ca2Ni10Sn6 | 17.416 | 54 | −98307.72326 | −3.155 | 0.0089 |
| Our DFT code | r2scan+rvv10 | 500 | Ca2Ni10Sn6 | 17.342 | 54 | −98308.04948 | −3.506 | 0.0022 |
| Our DFT code | r2scan+rvv10 | 500 | Ca2Ni10Sn6 | 17.303 | 54 | −98308.22613 | −3.686 | 0.0073 |
| Our DFT code | r2scan+rvv10 | 500 | Ca2Ni10Sn6 | 17.287 | 54 | −98308.22621 | −3.577 | 0.0086 |
